# The RPA on the volume for S1: Zn3Ag2As2O9

Its other runs
| Program | Run | Functional | Cutoff or basis | k-mesh | Å³/atom | Energy (eV) | With exact exchange (eV) | RPA correlation (eV) |
| --- | --- | --- | --- | --- | --- | --- | --- | --- |
| VASP | RPA | pbe orbitals | 540 eV | 6×6×6 | 12.565 | −75.74676 |  |  |
| VASP | RPA | pbe orbitals | 540 eV | 2×1×2 | 12.565 | −75.55735 |  |  |
| VASP | RPA | pbe orbitals | 540 eV | 2×2×2 | 12.565 | −75.69268 |  |  |
| VASP | RPA | pbe orbitals | 540 eV | 3×3×2 | 12.565 | −75.73911 |  |  |
| VASP | RPA | pbe orbitals | 540 eV | 6×6×6 | 11.370 | −74.46316 |  |  |
| VASP | RPA | pbe orbitals | 540 eV | 6×6×6 | 13.887 | −76.00340 |  |  |
| VASP | RPA | pbe orbitals | 540 eV | 2×1×2 | 11.370 | −74.27355 | −154.75885 | −238.03284 |
| VASP | RPA | pbe orbitals | 600 eV | 2×2×2 | 11.370 | −74.68581 | −152.47364 |  |
| VASP | RPA | pbe orbitals | 600 eV | 2×2×2 | 11.370 | −74.44111 | −152.10848 |  |
| VASP | RPA | pbe orbitals | 400 eV | 2×1×2 | 11.370 | −72.88002 | −153.73011 | −190.78517 |
| VASP | RPA | pbe orbitals | 400 eV | 2×2×2 | 11.370 | −73.01476 | −152.31172 | −191.17411 |
| VASP | RPA | pbe orbitals | 400 eV | 3×3×2 | 11.370 | −73.04638 | −151.49394 | −191.48580 |
| VASP | RPA | pbe orbitals | 540 eV | 2×2×2 | 11.370 | −74.40968 |  |  |
| VASP | RPA | pbe orbitals | 540 eV | 3×3×2 | 11.370 | −74.45500 |  |  |
| VASP | RPA | pbe orbitals | 540 eV | 2×1×2 | 13.887 | −75.83284 | −155.98028 | −237.06812 |
| VASP | RPA | pbe orbitals | 600 eV | 2×2×2 | 13.887 | −76.17212 | −154.11820 |  |
| VASP | RPA | pbe orbitals | 600 eV | 2×2×2 | 13.887 | −75.98596 | −153.74447 |  |
| VASP | RPA | pbe orbitals | 400 eV | 2×1×2 | 13.887 | −74.48173 | −154.97686 | −189.86289 |
| VASP | RPA | pbe orbitals | 400 eV | 2×2×2 | 13.887 | −74.60689 | −153.81200 | −190.40046 |
| VASP | RPA | pbe orbitals | 400 eV | 3×3×2 | 13.887 | −74.64387 | −153.11677 | −190.72804 |
| VASP | RPA | pbe orbitals | 540 eV | 2×2×2 | 13.887 | −75.95331 |  |  |
| VASP | RPA | pbe orbitals | 540 eV | 3×3×2 | 13.887 | −75.99733 |  |  |
